# A search for the easiest hydrolysis for SnCl4: Cr2SnCl10

Its self-consistent runs, the preliminary ones and those for corrections included. Energies and band edges depend on the program, functional, cutoff and k-points. VASP's pressures are less well converged than its energies
| Program | Functional | Cutoff (eV) | Cell | Å³/atom | k-points | Energy (eV) | Pressure (GPa) | Largest force (eV/Å) |
| --- | --- | --- | --- | --- | --- | --- | --- | --- |
| VASP | r2scan+rvv10 (spin) | 500 | Cl4 | 29.159 | 15 | −23.65406 |  | 0.0891 |
| VASP | r2scan+rvv10 | 600 | Cl4 | 25.712 | 12 | −23.71812 | 0.001 | 0.0038 |
| VASP | r2scan+rvv10 | 600 | Cl4 | 25.577 | 12 | −23.72197 | −0.000 | 0.0074 |
| VASP | r2scan+rvv10 | 600 | Cl4 | 25.577 | 42 | −23.72262 | 0.094 | 0.0052 |
| VASP | r2scan+rvv10 (spin) | 500 | Sn12Cl32 | 41.927 | 2 | −519.97908 |  | 0.0674 |
| VASP | r2scan+rvv10 | 600 | Sn12Cl32 | 33.818 | 2 | −521.04610 | 0.006 | 0.0093 |
| VASP | r2scan+rvv10 | 600 | Sn12Cl32 | 33.723 | 2 | −521.04546 | 0.005 | 0.0063 |
| VASP | r2scan+rvv10 | 600 | Sn12Cl32 | 33.723 | 3 | −521.04896 | 0.068 | 0.0044 |
| VASP | r2scan+rvv10 | 600 | O1H2 | 650.000 | 1 | −15.06425 | −0.002 | 0.0013 |
| VASP | r2scan+rvv10 | 600 | O1H2 | 650.000 | 1 | −15.06427 | −0.002 | 0.0012 |
| VASP | r2scan+rvv10 | 600 | Cl1H1 | 975.000 | 1 | −10.09777 | −0.000 | 0.0006 |
| VASP | r2scan+rvv10 | 600 | Cl1H1 | 975.000 | 1 | −10.09772 | −0.000 | 0.0006 |
| VASP | r2scan+rvv10 (spin) | 500 | Sn2O4 | 12.091 | 15 | −83.33456 |  | 0.0493 |
| VASP | r2scan+rvv10 | 600 | Sn2O4 | 12.034 | 12 | −83.33603 | −0.226 | 0.0032 |
| VASP | r2scan+rvv10 | 600 | Sn2O4 | 12.034 | 42 | −83.34061 | −0.148 | 0.0051 |
| VASP | r2scan+rvv10 (spin) | 500 | Sn4Cl16 | 35.209 | 6 | −212.02109 |  | 0.0291 |
| VASP | r2scan+rvv10 | 600 | Sn4Cl16 | 29.959 | 4 | −212.37503 | −0.001 | 0.0086 |
| VASP | r2scan+rvv10 | 600 | Sn4Cl16 | 29.959 | 14 | −212.38389 | 0.031 | 0.0149 |
| VASP | r2scan+rvv10 (spin) | 500 | Sn8Cl32 | 35.609 | 2 | −423.90891 |  | 0.0201 |
| VASP | r2scan+rvv10 | 600 | Sn8Cl32 | 29.961 | 2 | −424.67035 | 0.008 | 0.0012 |
| VASP | r2scan+rvv10 | 600 | Sn8Cl32 | 29.961 | 4 | −424.67198 | 0.041 | 0.0047 |
| VASP | r2scan+rvv10 (spin) | 500 | Sn2Cl8 | 33.323 | 9 | −106.08912 |  | 0.0264 |
| VASP | r2scan+rvv10 | 600 | Sn2Cl8 | 29.546 | 6 | −106.20567 | −0.023 | 0.0043 |
| VASP | r2scan+rvv10 | 600 | Sn2Cl8 | 29.546 | 25 | −106.20713 | 0.040 | 0.0036 |
